# Carrier masses: Mg5Zn8Sn5O4F28, polymorph S6

The nominal charges in Mg5Zn8Sn5O4F28 are Mg +2, Zn +2, Sn +2, O -2 and F -1.

Band edges (VASP, r²SCAN without spin–orbit coupling; interpolated by BoltzTraP2)
| State | Share that it stands for at 300 K | k-points | Valence top (eV) | Conduction bottom (eV) | Gap (eV) | Fit's miss at held-out points (meV) |
| --- | --- | --- | --- | --- | --- | --- |
| S6 | 1.00 | 83 | 2.742 | 5.859 | 3.117 | 2.1 |

Effective masses at 300 K and a net doping of 10¹⁷ per cm³, in mₑ (BoltzTraP2; the conductivity mass is the harmonic mean of three perpendicular axes; k and [u v w], a lattice direction within 8°, refer to the cell that was run, which may be oblique and unlike the conventional one, and directions in round brackets are Cartesian in its frame; ± is the largest change with a tenth of the k-points left out)
| State | Carriers | Edge's character in the run that relaxed the cell | Edge at k | Valleys there, with spin | Band's width (eV) | Conductivity mass | Lightest | Heaviest | Density-of-states mass |
| --- | --- | --- | --- | --- | --- | --- | --- | --- | --- |
| S6 | holes | O p 39%, Sn s 24%, Sn p 19%, F p 14% | (0, 0, 0.5) | 2 | 0.03 | over 30 | over 30 along [−1 1 2] | over 30 along [2 −1 1] | flat |
| S6 | electrons | Sn p 31%, Zn s 22%, F p 17% | (0.5, 0.5, 0) | 2 | 0.37 | 1.54 ± 0.06 | 0.99 along [2 1 −1] | 2.5 along (0.58, −0.41, 0.70) | 1.6 |

The undoped crystal, with the gap for atoms at rest widened by 2.18 eV, as the dielectric-dependent hybrid of r²SCAN widens it
| State | T (K) | Gap (eV) | N_c (per cm³) | N_v (per cm³) | Carriers of each kind (per cm³) |
| --- | --- | --- | --- | --- | --- |
| S6 | 300 | 5.30 | 4.9×10¹⁹ | 2.1×10²¹ | 1.0×10⁻²⁴ |
| S6 | 600 | 5.30 | 2.1×10²⁰ | 2.5×10²¹ | 0.042 |
| S6 | 900 | 5.30 | 4.6×10²⁰ | 2.7×10²¹ | 1.7×10⁶ |

The doped crystal at 300 K with one time between collisions (none for a conductivity mass over 3, and no Hall factor across an axis with such a mass)
| State | Carriers | Hall factor at 10¹⁷, for a field along the lightest, middle and heaviest axes |
| --- | --- | --- |
| S6 | electrons | 0.81, 1.01, 1.02 |

No mobility from the Boltzmann equation
For holes: The holes' conductivity mass is over 3 electron masses, so they would go only about an atomic spacing between collisions, and band transport doesn't describe them.
For electrons: It would need the static permittivity and the elastic constants of this cell from DFT.

Wall time and hardware
VASP, r²SCAN, the density and the bands at 83 k-points, with their fit; 50 atoms; 8424 s on 16 CPUs (AMD EPYC)
BoltzTraP2, four fits of the bands with their transport sums; 50 atoms; 7 s on 4 CPUs (AMD EPYC)
BoltzTraP2, one fit with the sums for the Hall factor; 50 atoms; 5 s on 16 CPUs (AMD EPYC)
